# Local structure and the atoms' vibrations: Ge2Bi3Sb3F32, polymorph S38

The nominal charges in Ge2Bi3Sb3F32 are Ge +4, Bi +3, Sb +5 and F -1.

Local structure and the atoms' vibrations of polymorph S38: near contacts, from the learned potential's harmonic phonons
| Pair | Contacts in the primitive cell | Mean length (Å) | Static variance (Å²) | Thermal σ² at 20 K (Å²) | At 300 K | Range of lengths (Å) | Range of σ² at 300 K |
| --- | --- | --- | --- | --- | --- | --- | --- |
| Ge–F | 10 | 1.749 | 0.0046 | 0.0018 | 0.0023 | 1.664 to 1.843 | 0.0014 to 0.0038 |
| Sb–F | 18 | 1.883 | 0.0010 | 0.0017 | 0.0020 | 1.841 to 1.929 | 0.0016 to 0.0025 |
| Bi–F | 24 | 2.383 | 0.0345 | 0.0037 | 0.0127 | 2.118 to 2.844 | 0.0039 to 0.0373 |

The atoms' vibrations in S38, where β is the reduced partition function ratio for a nominal isotope one unit heavier than the element's mean mass
| Element | Kinetic energy at 300 K (meV) | Mean force constant (N/m) | 1000 ln β per mass unit at 300 K | At 600 K |
| --- | --- | --- | --- | --- |
| F | 48.55 | 165 | 18.90 | 5.14 |
| Ge | 49.18 | 694 | 5.47 | 1.52 |
| Sb | 46.67 | 864 | 2.49 | 0.68 |
| Bi | 40.08 | 223 | 0.24 | 0.06 |

Limits and warnings
The motion is harmonic, so the peaks are symmetric. These values have no error bar of their own.
With the force constants interpolated between the supercell's own wave vectors, S38 has imaginary modes down to 0.30i THz, which are left out of any sum that meets them. At q = (−4/9, −1/3, −1/9) in the conventional cell's reciprocal axes, interpolation gives 0.30i THz, and a supercell that holds that wave vector gives 0.13 THz. So that mode is an artefact of the interpolation. False softness tends to overstate the atoms' thermal motion, and makes other values that hang on the lowest modes less sure.
In S38 55% of the rms force at 300 K isn't harmonic, so its values at that temperature and above are rough.
No separate long-range electric term is added to the phonons, so the splitting of longitudinal from transverse optical modes is missing at Γ and rough near it.

Wall time and hardware
The phonons, the pair distributions and the neutron spectra together, in the learned potential, for S38 (40 atoms in the cell): 71 s on one H100 and 20 CPU cores, both shared with up to five other calculations.
